# A search for the whole electrode reaction for F1-1: Cs8Na8LiGaCuAgCl20

Its self-consistent runs, the preliminary ones and those for corrections included. Energies and band edges depend on the cutoff and k-points, and different programs and functionals share no zero
| Program | Functional | Cutoff (eV) | Cell | Å³/atom | k-points | Energy (eV) | Pressure (GPa) | Largest force (eV/Å) |
| --- | --- | --- | --- | --- | --- | --- | --- | --- |
| VASP | r2scan+rvv10 (spin) | 500 | Cs1Cl1 | 35.569 | 10 | −36.63192 |  | 0.0000 |
| VASP | r2scan+rvv10 | 600 | Cs1Cl1 | 34.076 | 8 | −36.64031 | 0.041 | 0.0000 |
| VASP | r2scan+rvv10 | 600 | Cs1Cl1 | 34.076 | 20 | −36.64027 | 0.075 | 0.0000 |
| VASP | r2scan+rvv10 (spin) | 500 | Na1Cl1 | 21.943 | 10 | −13.30872 |  | 0.0000 |
| VASP | r2scan+rvv10 | 600 | Na1Cl1 | 21.407 | 8 | −13.31157 | 0.001 | 0.0000 |
| VASP | r2scan+rvv10 | 600 | Na1Cl1 | 21.407 | 22 | −13.31332 | 0.087 | 0.0000 |
| VASP | r2scan+rvv10 (spin) | 500 | Cs4Ga4Cl16 | 33.200 | 5 | −284.42025 |  | 0.0176 |
| VASP | r2scan+rvv10 | 600 | Cs4Ga4Cl16 | 31.429 | 5 | −284.55885 | −0.006 | 0.0073 |
| VASP | r2scan+rvv10 | 600 | Cs4Ga4Cl16 | 31.429 | 12 | −284.55941 | 0.045 | 0.0069 |
| VASP | r2scan+rvv10 (spin) | 500 | Cs3Li2Cl5 | 29.468 | 11 | −137.96952 |  | 0.0255 |
| VASP | r2scan+rvv10 | 600 | Cs3Li2Cl5 | 28.452 | 7 | −138.00820 | 0.024 | 0.0120 |
| VASP | r2scan+rvv10 | 600 | Cs3Li2Cl5 | 28.452 | 31 | −138.00931 | 0.047 | 0.0098 |
| VASP | r2scan+rvv10 (spin) | 500 | Li16Ag10 | 16.644 | 4 | −255.78472 |  | 0.0268 |
| VASP | r2scan+rvv10 | 600 | Li16Ag10 | 16.288 | 4 | −256.07213 | 0.004 | 0.0158 |
| VASP | r2scan+rvv10 (spin) | 500 | Li16Ag10 | 16.288 | 8 | −255.66949 |  | 0.0608 |
| VASP | r2scan+rvv10 | 500 | Li16Ag10 | 16.288 | 8 | −255.66948 |  | 0.0631 |
| VASP | r2scan+rvv10 | 600 | Li16Ag10 | 16.288 | 10 | −255.95654 | 0.004 | 0.0564 |
| VASP | r2scan+rvv10 (spin) | 500 | Li2Ga1Cu1 | 13.204 | 10 | −30.56224 |  | 0.0000 |
| VASP | r2scan+rvv10 | 600 | Li2Ga1Cu1 | 13.137 | 10 | −30.56453 | −0.006 | 0.0000 |
| VASP | r2scan+rvv10 | 600 | Li2Ga1Cu1 | 13.137 | 84 | −30.62084 | −0.260 | 0.0000 |
| VASP | r2scan+rvv10 (spin) | 500 | Ag2Li2 | 15.945 | 12 | −46.17970 |  | 0.0000 |
| VASP | r2scan+rvv10 | 600 | Ag2Li2 | 15.832 | 21 | −46.16756 | −0.049 | 0.0000 |
| VASP | r2scan+rvv10 (spin) | 500 | Ag2Li2 | 15.832 | 48 | −46.18369 |  | 0.0000 |
| VASP | r2scan+rvv10 | 500 | Ag2Li2 | 15.832 | 48 | −46.18368 |  | 0.0000 |
| VASP | r2scan+rvv10 | 600 | Ag2Li2 | 15.832 | 180 | −46.22216 | −0.615 | 0.0000 |
| VASP | r2scan+rvv10 (spin) | 500 | Cs4Li4Cl8 | 29.971 | 6 | −202.62804 |  | 0.0384 |
| VASP | r2scan+rvv10 | 600 | Cs4Li4Cl8 | 28.847 | 6 | −202.69002 | 0.037 | 0.0161 |
| VASP | r2scan+rvv10 | 600 | Cs4Li4Cl8 | 28.847 | 16 | −202.69033 | 0.059 | 0.0146 |
| VASP | r2scan+rvv10 (spin) | 500 | Li3Ga2Cu3 | 12.675 | 8 | −67.48210 |  | 0.1496 |
| VASP | r2scan+rvv10 | 600 | Li3Ga2Cu3 | 12.611 | 16 | −67.44387 | 0.067 | 0.0253 |
| VASP | r2scan+rvv10 (spin) | 500 | Li3Ga2Cu3 | 12.611 | 35 | −67.53977 |  | 0.0544 |
| VASP | r2scan+rvv10 | 500 | Li3Ga2Cu3 | 12.611 | 35 | −67.53976 |  | 0.0543 |
| VASP | r2scan+rvv10 | 600 | Li3Ga2Cu3 | 12.611 | 58 | −67.49929 | −0.073 | 0.0310 |
| VASP | r2scan+rvv10 (spin) | 500 | Li6Ga4Cu2 | 13.591 | 9 | −92.96044 |  | 0.0271 |
| VASP | r2scan+rvv10 | 600 | Li6Ga4Cu2 | 13.577 | 12 | −92.99661 | −0.041 | 0.0231 |
| VASP | r2scan+rvv10 | 600 | Li6Ga4Cu2 | 13.577 | 48 | −93.07278 | −0.298 | 0.1263 |
